# Charges and bonding: ZrTa2In3F23, polymorph F3

Calculated with VASP (r²SCAN+rVV10, r²SCAN and HSE06).

The nominal charges in ZrTa2In3F23 are Zr +4, Ta +5, In +3 and F -1.

Charges and bonding of ZrTa2In3F23 in polymorph F3
Structure: F3-1 (P1), 58 atoms, standing for 100% of the weight at 300 K
That share includes any other orderings that were assigned to it
Method: Bader basins of the density in r²SCAN with rVV10, by critic2

Bader charges (e) and basin volumes (Å³), as each element's mean (± is the change with lighter settings and to HSE06, and at least 0.01)
Zr: +2.91 ± 0.05, nominal charge +4, volume 9.5
Ta: +3.21 ± 0.06, nominal charge +5, volume 9.0
In: +2.25 ± 0.02, nominal charge +3, volume 11.0, sites from +2.24 to +2.26
F: -0.70 ± 0.01, nominal charge -1, volume 15.5, sites from -0.74 to -0.59
Nominal charges are assumed with the formula, for every polymorph alike, and need not be this structure's oxidation states

Hirshfeld charges (e), as each element's mean
Zr +0.74, Ta +0.83, In +0.70, F -0.20

Least density on the line between neighbours (e/Å³), as a mean, with their mean distance and the ELF there
Ta–F: 0.93 at 1.93 Å, ELF 0.22
Zr–F: 0.59 at 2.09 Å, ELF 0.16
In–F: 0.50 at 2.12 Å, ELF 0.12

Range of the smooth density's electrostatic energy at the nuclei, among each element's sites (eV; not core levels: no exchange, correlation or one-centre terms)
Zr 0.09, Ta 0.50, In 0.42, F 1.49

Wall time and hardware
Rough PBE steps, only to start the orbitals (for the charges), in VASP at 600 eV, 58 atoms of F3-1 (P1), 4 k-points, 292 bands: 1026 s on 16 CPU cores (Intel(R) Xeon(R) Processor @ 2.80GHz)
r²SCAN+rVV10, self-consistent (for the charges), in VASP at 600 eV, 58 atoms of F3-1 (P1), 4 k-points, 292 bands: 922 s on 16 CPU cores (Intel(R) Xeon(R) Processor @ 2.80GHz)
r²SCAN+rVV10, ELF of converged orbitals (for the charges), in VASP at 600 eV, 58 atoms of F3-1 (P1), 4 k-points, 292 bands: 35 s on 16 CPU cores (Intel(R) Xeon(R) Processor @ 2.80GHz)
Rough PBE steps, only to start the orbitals (for the charges' error bars), in VASP at 500 eV, 58 atoms of F3-1 (P1), 2 k-points, 292 bands: 160 s on 16 CPU cores (Intel(R) Xeon(R) Processor)
r²SCAN, self-consistent (for the charges' error bars), in VASP at 500 eV, 58 atoms of F3-1 (P1), 2 k-points, 292 bands: 161 s on 16 CPU cores (Intel(R) Xeon(R) Processor)
HSE06, self-consistent from converged r²SCAN orbitals (for the charges' error bars), in VASP at 500 eV, 58 atoms of F3-1 (P1), 2 k-points, 264 bands: 1267 s on 16 CPU cores (Intel(R) Xeon(R) Processor)
Bader basins in critic2, 58 atoms of F3-1 (P1), grid 80×144×240: 12.7 s with 16 CPU threads (Intel(R) Xeon(R) Processor @ 2.80GHz)
Hirshfeld charges in critic2, 58 atoms of F3-1 (P1), grid 80×144×240: 24.1 s with 16 CPU threads (Intel(R) Xeon(R) Processor @ 2.80GHz)
